# A search for the first reaction for S40: Na2Li2TiSiF12

Its self-consistent runs, the preliminary ones and those for corrections included. Energies and band edges depend on the cutoff and k-points, and different programs and functionals share no zero
| Program | Functional | Cutoff (eV) | Cell | Å³/atom | k-points | Energy (eV) | Pressure (GPa) | Largest force (eV/Å) |
| --- | --- | --- | --- | --- | --- | --- | --- | --- |
| VASP | r2scan+rvv10 (spin) | 500 | Li4Ti2F12 | 10.523 | 9 | −143.53589 |  | 0.0385 |
| VASP | r2scan+rvv10 | 600 | Li4Ti2F12 | 10.349 | 6 | −143.55449 | −0.008 | 0.0038 |
| VASP | r2scan+rvv10 | 600 | Li4Ti2F12 | 10.349 | 18 | −143.55454 | −0.084 | 0.0045 |
| VASP | r2scan+rvv10 (spin) | 500 | Li6Si3F18 | 9.631 | 10 | −193.22215 |  | 0.0430 |
| VASP | r2scan+rvv10 | 600 | Li6Si3F18 | 9.460 | 6 | −193.21027 | −0.025 | 0.0088 |
| VASP | r2scan+rvv10 | 600 | Li6Si3F18 | 9.460 | 19 | −193.21031 | −0.156 | 0.0083 |
| VASP | r2scan+rvv10 (spin) | 500 | Na6Ti3F18 | 13.632 | 6 | −209.46399 |  | 0.0530 |
| VASP | r2scan+rvv10 | 600 | Na6Ti3F18 | 13.264 | 3 | −209.42937 | 0.018 | 0.0052 |
| VASP | r2scan+rvv10 | 600 | Na6Ti3F18 | 13.264 | 14 | −209.43341 | 0.083 | 0.0051 |
| VASP | r2scan+rvv10 (spin) | 500 | O4F2 | 14.758 | 31 | −28.83843 |  | 0.2296 |
| VASP | r2scan+rvv10 | 600 | O4F2 | 12.356 | 26 | −28.93043 | −0.020 | 0.0296 |
| VASP | r2scan+rvv10 | 600 | O4F2 | 12.368 | 31 | −28.93083 | 0.000 | 0.0209 |
| VASP | r2scan+rvv10 | 600 | O4F2 | 12.368 | 158 | −28.93087 | −0.054 | 0.0199 |
| VASP | r2scan+rvv10 (spin) | 500 | F8Ti2 | 12.871 | 9 | −88.83157 |  | 0.1337 |
| VASP | r2scan+rvv10 | 600 | F8Ti2 | 12.195 | 9 | −88.89187 | 0.122 | 0.0317 |
| VASP | r2scan+rvv10 | 600 | F8Ti2 | 12.195 | 30 | −88.89255 | 0.163 | 0.0321 |
| VASP | r2scan+rvv10 (spin) | 500 | Li1O8 | 10.888 | 21 | −52.28903 |  | 0.8004 |
| VASP | r2scan+rvv10 (spin) | 600 | Li1O8 | 11.509 | 33 | −53.21639 | 0.034 | 0.0244 |
| VASP | r2scan+rvv10 (spin) | 600 | Li1O8 | 11.469 | 27 | −53.21347 | 0.010 | 0.0109 |
| VASP | r2scan+rvv10 | 500 | Li1O8 | 11.469 | 27 | −51.27544 |  | 1.1233 |
| VASP | r2scan+rvv10 (spin) | 500 | Li1O8 | 11.469 | 27 | −53.18961 |  | 0.0905 |
| VASP | r2scan+rvv10 (spin) | 500 | Li1O8 | 11.469 | 27 | −53.14796 |  | 1.0793 |
| VASP | r2scan+rvv10 (spin) | 500 | Li1O8 | 11.469 | 27 | −52.98441 |  | 0.5200 |
| VASP | r2scan+rvv10 (spin) | 500 | Li1O8 | 11.469 | 27 | −53.18961 |  | 0.0931 |
| VASP | r2scan+rvv10 (spin) | 500 | Li1O8 | 11.469 | 27 | −53.18961 |  | 0.0929 |
| VASP | r2scan+rvv10 (spin) | 500 | Li2O16 | 11.469 | 18 | −105.88459 |  | 0.6312 |
| VASP | r2scan+rvv10 (spin) | 500 | Li1O8 | 11.469 | 33 | −53.18912 |  | 0.1012 |
| VASP | r2scan+rvv10 (spin) | 500 | Li2O16 | 11.469 | 17 | −106.40308 |  | 0.1109 |
| VASP | r2scan+rvv10 (spin) | 500 | Li1O8 | 11.469 | 33 | −53.19083 |  | 0.0983 |
| VASP | r2scan+rvv10 (spin) | 600 | Li1O8 | 11.607 | 17 | −53.34449 | −0.003 | 0.0169 |
| VASP | r2scan+rvv10 (spin) | 600 | Li1O8 | 11.616 | 17 | −53.34388 | 0.001 | 0.0109 |
| VASP | r2scan+rvv10 (spin) | 600 | Li1O8 | 11.616 | 55 | −53.34343 | −0.114 | 0.0564 |
| VASP | r2scan+rvv10 (spin) | 600 | Li1O8 | 11.616 | 121 | −53.34304 | −0.124 | 0.0484 |
| VASP | r2scan+rvv10 (spin) | 500 | Li1O8 | 10.888 | 44 | −52.41458 |  | 1.1095 |
| VASP | r2scan+rvv10 (spin) | 500 | Li1O8 | 10.888 | 44 | −52.41459 |  | 1.1096 |
| VASP | r2scan+rvv10 (spin) | 500 | Li1O8 | 10.888 | 44 | −52.35289 |  | 1.0446 |
| VASP | r2scan+rvv10 (spin) | 500 | Li1O8 | 10.888 | 44 | −52.41460 |  | 1.1097 |
| VASP | r2scan+rvv10 (spin) | 500 | Li1O8 | 11.616 | 46 | −52.87694 |  | 0.6015 |
| VASP | r2scan+rvv10 (spin) | 500 | Li1O8 | 11.616 | 46 | −53.32706 |  | 0.1042 |
| VASP | r2scan+rvv10 (spin) | 500 | Li1O8 | 11.616 | 46 | −53.04546 |  | 0.6270 |
| VASP | r2scan+rvv10 (spin) | 500 | Li2O16 | 11.616 | 25 | −106.66638 |  | 0.1034 |
| VASP | r2scan+rvv10 (spin) | 500 | Na6Li2Ti4F24 | 12.930 | 6 | −281.24898 |  | 0.0505 |
| VASP | r2scan+rvv10 | 600 | Na6Li2Ti4F24 | 12.587 | 3 | −281.21520 | 0.011 | 0.0094 |
| VASP | r2scan+rvv10 | 600 | Na6Li2Ti4F24 | 12.587 | 12 | −281.22526 | 0.100 | 0.0095 |
